# Local structure and the atoms' vibrations: CeV3SbF20, polymorph S131

The nominal charges in CeV3SbF20 are Ce +3, V +4, Sb +5 and F -1.

Local structure and the atoms' vibrations of polymorph S131: near contacts, from the learned potential's harmonic phonons
| Pair | Contacts in the primitive cell | Mean length (Å) | Static variance (Å²) | Thermal σ² at 20 K (Å²) | At 300 K | Range of lengths (Å) | Range of σ² at 300 K |
| --- | --- | --- | --- | --- | --- | --- | --- |
| V–F | 18 | 1.861 | 0.0129 | 0.0024 | 0.0034 | 1.689 to 2.085 | 0.0016 to 0.0068 |
| Sb–F | 6 | 1.883 | 0.0013 | 0.0016 | 0.0019 | 1.839 to 1.923 | 0.0015 to 0.0022 |
| Ce–F | 9 | 2.446 | 0.0023 | 0.0037 | 0.0086 | 2.351 to 2.527 | 0.0056 to 0.0113 |

The atoms' vibrations in S131, where β is the reduced partition function ratio for a nominal isotope one unit heavier than the element's mean mass
| Element | Kinetic energy at 300 K (meV) | Mean force constant (N/m) | 1000 ln β per mass unit at 300 K | At 600 K |
| --- | --- | --- | --- | --- |
| F | 48.63 | 166 | 19.07 | 5.17 |
| V | 51.38 | 584 | 9.38 | 2.59 |
| Sb | 46.66 | 866 | 2.48 | 0.68 |
| Ce | 40.58 | 207 | 0.49 | 0.13 |

Limits and warnings
The motion is harmonic, so the peaks are symmetric. These values have no error bar of their own.
The potential has no spins, so magnetic order, its heat capacity and its coupling to the lattice are left out.
In S131 46% of the rms force at 600 K isn't harmonic, so its values at that temperature and above are rough.
No separate long-range electric term is added to the phonons, so the splitting of longitudinal from transverse optical modes is missing at Γ and rough near it.

Wall time and hardware
The phonons, the pair distributions and the neutron spectra together, in the learned potential, for S131 (25 atoms in the cell): 37 s on one H100 and 20 CPU cores, both shared with up to five other calculations.
